# Excerpts of the magnetic runs: TiMn2Se4O2 (part 3 of 4)

These runs are our DFT code's, and start from VASP's structure. Unless another functional is named they are based on r²SCAN, with a Hubbard U where the polymorph has one.

The nominal charges in TiMn2Se4O2 are Ti +4, Mn +4, Se -2 and O -2.

Peaks in that Monte Carlo, polymorph S12
spins  peak of m's variance (K)  maximum of smoothed C (K)  its height (k_B a spin)
384    14.02                     23.4                       1.63
1536   13.3                      20.3                       1.76
3072   17.94                     21.8                       1.77
peak of m's variance for 8 sets of couplings drawn from the fit's errors, each cooled through half as many temperatures, 384 spins (K): 18.12, 3.77, 7.03, 9.41, 10.37, 14.67, 18.32, 11.42
their standard deviation (K): 5.15
m at the lowest temperature (1.28 K), from the smallest cell to the largest: 0.978, 0.974, 0.975
the largest cell's strongest wavevector at the 41 temperatures below the peak: 0.5 0 0 at 40; 0.5 0 0.25 at 1
its highest m there: 0.975

The lowest order after its own relaxation in r²SCAN+U+D4, polymorph S12. A supercell has its own k-mesh, so this energy doesn't compare with the primitive cell's
state         atoms  volume (Å³ an atom)  space group  E (eV)         gap (eV)  moments (μB)
lowest order  72     19.534               P2_1/c       -266952.93584  1.046     Mn |m| 4.10 to 4.12



Our DFT code, the lowest of the runs with spin–orbit coupling, polymorph S12. Fully relativistic potentials give this energy a zero of its own.
Magnetization: |M| = 0.0000 μB,  M = (-0.0000, -0.0000, -0.0000) μB
E sigma→0 (E₀):  -266814.897443 eV
--- Hubbard shell moments (per corrected site; Tr N in electrons; μ in μ_B) ---
  shell 0 (Mn): Tr N=5.2149  μ_S=(-4.0579, -0.0505, +2.4097)  μ_L=(-0.0040, +0.0010, +0.0022)  μ=(-4.0619, -0.0495, +2.4118)
  shell 1 (Mn): Tr N=5.2127  μ_S=(-4.0620, -0.0506, +2.4123)  μ_L=(-0.0037, +0.0012, +0.0017)  μ=(-4.0657, -0.0494, +2.4140)
  shell 2 (Mn): Tr N=5.2148  μ_S=(-4.0579, -0.0505, +2.4097)  μ_L=(-0.0040, -0.0011, +0.0022)  μ=(-4.0619, -0.0516, +2.4119)
  shell 3 (Mn): Tr N=5.2126  μ_S=(-4.0618, -0.0505, +2.4122)  μ_L=(-0.0037, -0.0013, +0.0018)  μ=(-4.0656, -0.0518, +2.4140)
  shell 4 (Mn): Tr N=5.2127  μ_S=(+4.0620, +0.0506, -2.4123)  μ_L=(+0.0037, -0.0012, -0.0017)  μ=(+4.0657, +0.0494, -2.4140)
  (the other shells' lines are left out)



Our DFT code, high-frequency dielectric tensor by linear response in HSE06, polymorph S12, and the hybrid's share of exact exchange
  8.712    0.001   -0.225
  0.001    6.797   -0.001
 -0.225   -0.001    7.501
3 / trace = 3 / 23.011 = 0.13
Our DFT code warned that the k-mesh looks too coarse for this response.


The lowest order's own cell after that relaxation, and its moments over 0.3 μB, polymorph S12
a =   8.9016   0.0011   0.0120  (Å; length 8.902)
b =   0.4873   0.0008 -10.8036  (Å; length 10.815)
c =   0.2454  14.2860  -5.4027  (Å; length 15.275)
element  fractional position   moment (μB)
Mn       0.7973 0.7866 0.5938  -4.01
Mn       0.6894 0.1247 0.3982  -4.00
Mn       0.2029 0.1201 0.0936  -4.02
Mn       0.3109 0.9777 0.8981  -4.00
Mn       0.3109 0.8756 0.6022  +4.00
Mn       0.2031 0.2137 0.4066  +4.01
Mn       0.7974 0.8802 0.9067  +4.02
Mn       0.6894 0.0226 0.1023  +4.00
Mn       0.7973 0.2866 0.5938  +4.01
Mn       0.6894 0.6247 0.3982  +4.00
Mn       0.2029 0.6201 0.0936  +4.02
Mn       0.3109 0.4777 0.8981  +4.00
Mn       0.3109 0.3756 0.6022  -4.00
Mn       0.2031 0.7137 0.4066  -4.01
Mn       0.7974 0.3802 0.9067  -4.02
Mn       0.6894 0.5226 0.1023  -4.00

Starting structure, polymorph S15, as r²SCAN+rVV10 relaxed it
atoms  volume (Å³ an atom)
18     18.535

Our DFT code, linear response in r²SCAN+U, polymorph S15, in a first state, with U in = Mn 4.0 eV, cell repeated 2×1×1
Crystal: 36 atoms, lattice volume = 667.246 Å³
Mn (atom 6 and its equivalents): n₀ = 5.2045, χ₀ = -0.0701 eV⁻¹, χ = -0.0545 eV⁻¹, U = 4.061 eV
Mn (atom 7 and its equivalents): n₀ = 5.1860, χ₀ = -0.0565 eV⁻¹, χ = -0.0460 eV⁻¹, U = 4.024 eV
Mn (atom 8 and its equivalents): n₀ = 5.2160, χ₀ = -0.0755 eV⁻¹, χ = -0.0589 eV⁻¹, U = 3.720 eV
Mn (atom 9 and its equivalents): n₀ = 5.2255, χ₀ = -0.0782 eV⁻¹, χ = -0.0602 eV⁻¹, U = 3.817 eV

Our DFT code, linear response in r²SCAN+U, polymorph S15, in the lowest state of the search below, with U in = Mn 3.91 eV, cell repeated 2×1×1
Crystal: 36 atoms, lattice volume = 667.246 Å³
Mn (atom 6 and its equivalents): n₀ = 5.2062, χ₀ = -0.0711 eV⁻¹, χ = -0.0551 eV⁻¹, U = 4.076 eV
Mn (atom 7 and its equivalents): n₀ = 5.1873, χ₀ = -0.0573 eV⁻¹, χ = -0.0465 eV⁻¹, U = 4.045 eV
Mn (atom 8 and its equivalents): n₀ = 5.2180, χ₀ = -0.0767 eV⁻¹, χ = -0.0596 eV⁻¹, U = 3.733 eV
Mn (atom 9 and its equivalents): n₀ = 5.2275, χ₀ = -0.0795 eV⁻¹, χ = -0.0609 eV⁻¹, U = 3.835 eV



Occupation-matrix control in r²SCAN+U, polymorph S15, Mn with 3 electrons: 12 of 12 starts converged, and the lowest 10 end within 1 meV an ion of each other
above lowest (eV an ion)  gap (eV)  moments (μB)
0.0000                    0.05      Mn |m| 4.11 to 4.53

Our DFT code, U-ramping in r²SCAN+U, polymorph S15 (some columns)
ramp step   1: up U = 0.0000 eV  F+E_penalty+E_count = -66738.28141904 eV  (n_scf = 32, accepted)
ramp step   2: up U = 0.2500 eV  F+E_penalty+E_count = -66738.07876290 eV  (n_scf = 20, accepted)
ramp step   3: up U = 0.5000 eV  F+E_penalty+E_count = -66737.88334556 eV  (n_scf = 17, accepted)
ramp step   4: up U = 1.0000 eV  F+E_penalty+E_count = -66737.51106552 eV  (n_scf = 14, accepted)
ramp step   5: up U = 1.5000 eV  F+E_penalty+E_count = -66737.16080537 eV  (n_scf = 14, accepted)
ramp step   6: up U = 2.2500 eV  F+E_penalty+E_count = -66736.67138900 eV  (n_scf = 14, accepted)
ramp step   7: up U = 3.0000 eV  F+E_penalty+E_count = -66736.22168280 eV  (n_scf = 14, accepted)
ramp step   8: up U = 3.7500 eV  F+E_penalty+E_count = -66735.80857235 eV  (n_scf = 14, accepted)
ramp step   9: up U = 3.9100 eV  F+E_penalty+E_count = -66735.72472230 eV  (n_scf = 11, accepted)

The routes to the ground state at that U, polymorph S15. Each is named for its start, which the run is free to leave. The fillings tried have the nominal charge's count of electrons, or one within an electron of it. Where none of them beat the state that the search began with, an element's lowest filling is that state's
route                          E (eV)        gap (eV)  moments (μB)
lowest of all                  -66735.80044  0.158     Mn +4.09,-4.14,-4.48,+4.48
each element's lowest filling  -66735.72252  0.054     Mn +4.11,+4.16,+4.53,+4.50
Our code's search              -66735.80044  0.158     Mn +4.09,-4.14,-4.48,+4.48
U-ramping                      -66735.72252  0.054     Mn +4.11,+4.16,+4.53,+4.50

The state that goes on, after relaxation of the cell and atoms in r²SCAN+U+D4, polymorph S15
state      atoms  volume (Å³ an atom)  space group  E (eV)        gap (eV)  moments (μB)
filling 1  18     19.23                P1           -66738.03729  0.0       Mn +4.17,+4.22,+4.55,+4.56

The primitive cell to which the supercells and wavevectors below refer, and its spins, polymorph S15
a =   3.7730  -0.0075   0.0098  (Å; length 3.773)
b =  -0.0080   7.4718   0.0095  (Å; length 7.472)
c =   0.0306   2.6598  12.2817  (Å; length 12.566)
element  fractional position   moment (μB)
Mn       0.7491 0.8441 0.1970  +4.17
Mn       0.7552 0.1226 0.8968  +4.22
Mn       0.7502 0.3216 0.2805  +4.55
Mn       0.2545 0.6757 0.7080  +4.56

Collinear spin orders in r²SCAN+U, polymorph S15: the lowest 14 of 46, each against parallel spins in its own supercell (rows of the matrix on the primitive cell)
supercell    spins     above parallel (meV a primitive cell)  gap (eV)
101/011/002  uuuddudd  -37.179                                0.39
101/011/002  uduududd  -35.912                                0.47
110/020/001  uuuddddu  -34.614                                0.47
101/011/002  ududdudu  -34.099                                0.46
110/020/001  uuuudddd  -34.023                                0.47
101/010/002  uuuudddd  -31.121                                0.47
101/011/002  uuuddddu  -30.903                                0.46
101/010/002  uuuddudd  -30.643                                0.41
200/010/001  ududdudu  -30.509                                0.47
100/010/001  uddu      -30.347                                0.32
101/011/002  uuuudddd  -29.935                                0.45
101/011/002  udduduud  -29.729                                0.43
100/020/001  uududdud  -29.662                                0.35
101/011/002  udddduuu  -29.435                                0.42

The order that is called the lowest from here on, polymorph S15
uuuddudd in 101/011/002

Heisenberg fit, E = −Σ J s·s′ over pairs of unit spins within 7.0 Å, polymorph S15: 46 orders, rms energy 24.351 meV, rms miss of an order that is left out 4.603 meV
pair   distance (Å)  pairs a cell  J (meV)         error (meV)
Mn–Mn  3.77–3.77     4             -1.077          0.144
Mn–Mn  3.82–3.82     1             0.216           0.550
Mn–Mn  3.90–3.90     1             -2.883          0.574
Mn–Mn  3.93–3.93     1             -0.190          0.544
Mn–Mn  4.69–4.69     1             -2.299          0.549
Mn–Mn  4.71–4.71     1             -1.527          0.546
Mn–Mn  4.87–4.87     2             -2.858          0.338
Mn–Mn  5.34–5.36     2             -0.595          0.488
Mn–Mn  5.38–5.38     1             -1.879          0.652
Mn–Mn  5.43–5.44     3             -0.064          0.272
Mn–Mn  5.45–5.45     1             0.332           0.559
Mn–Mn  6.54–6.54     3             -0.167          0.208
Mn–Mn  6.57–6.57     1             not determined
Mn–Mn  6.67–6.67     1             not determined
Mn–Mn  6.70–6.70     1             not determined
Mn–Mn  6.73–6.75     2             not determined
Mn–Mn  6.79–6.80     2             not determined
Mn–Mn  6.84–6.84     1             not determined

Our DFT code, HSE06, polymorph S15, the lowest order, run in supercell 101/011/002
Crystal: 36 atoms, lattice volume = 692.279 Å³
Magnetization: 0.0000 μB (236.0000 up, 236.0000 down)
Absolute magnetization: 38.9928 μB (∫|ρ↑−ρ↓|, with the PAW one-centre terms)
E sigma→0 (E₀):  -133275.272008 eV

Our DFT code, HSE06, polymorph S15, a rival (uduududd in 101/011/002), run in supercell 101/011/002
Crystal: 36 atoms, lattice volume = 692.279 Å³
Magnetization: 0.0000 μB (236.0000 up, 236.0000 down)
Absolute magnetization: 38.8823 μB (∫|ρ↑−ρ↓|, with the PAW one-centre terms)
E sigma→0 (E₀):  -133275.267028 eV

That rival above the lowest order, polymorph S15. It is the closest among the orders that fit one supercell with the lowest, kept their moments before the hybrid and differ from it in the fitted pairs' alignments. The hybrid's difference is rounded to a hundredth of a meV
functional  meV a primitive cell
r²SCAN+U    1.267
HSE06       2.490

Classical Monte Carlo on the fitted couplings, without anisotropy, polymorph S15. Those that aren't determined keep the damped fit's own values. The order parameter m is the root of the spins' share in their strongest wavevector, and the other columns are the largest cell's. χ is from the net moment's mean square with nothing subtracted, so in a cell with a net moment it grows with the cell
T (K)  m, 256 spins  m, 1152 spins  m, 4320 spins  C (k_B a spin)  χ (μB/T a spin)  net moment / saturation  wavevector
2.85   0.649         0.642          0.638          0.85            0.0976           0.004                    0 0 0.5
3.78   0.629         0.614          0.611          1.05            0.108            0.004                    0 0 0.5
5      0.597         0.583          0.582          1.12            0.0923           0.005                    0 0 0.5
6.2    0.566         0.549          0.547          1.33            0.0927           0.005                    0 0 0.5
8.23   0.478         0.457          0.463          1.50            0.091            0.006                    0 0 0.5
10.2   0.388         0.288          0.206          1.51            0.102            0.007                    0 0 0.5
13.5   0.328         0.198          0.117          1.27            0.0885           0.008                    0.056 0 0.5
17.9   0.275         0.153          0.087          0.75            0.0774           0.008                    0.056 0 0.667
22.1   0.258         0.137          0.077          0.50            0.0668           0.008                    0.056 0 0.667

Peaks in that Monte Carlo, polymorph S15
spins  peak of m's variance (K)  maximum of smoothed C (K)  its height (k_B a spin)
256    8.9                       8.23                       1.52
1152   9.0                       8.83                       1.50
4320   9.46                      9.48                       1.78
peak of m's variance for 8 sets of couplings drawn from the fit's errors, each cooled through half as many temperatures, 256 spins (K): 12.62, 12.51, 7.91, 15.69, 7.99, 7.96, 8.19, 7.72
their standard deviation (K): 3.08
m at the lowest temperature (1.22 K), from the smallest cell to the largest: 0.683, 0.678, 0.676
the largest cell's strongest wavevector at the 31 temperatures below the peak: 0 0 0.5 at 28; 0.5 0.5 0.5 at 3
its highest m there: 0.676, too low to establish an order with one wavevector

The lowest order after its own relaxation in r²SCAN+U+D4, polymorph S15. A supercell has its own k-mesh, so this energy doesn't compare with the primitive cell's
state         atoms  volume (Å³ an atom)  space group  E (eV)         gap (eV)  moments (μB)
lowest order  36     19.189               P1           -133476.23713  0.592     Mn +4.15,+4.21,+4.54,-4.54,-4.15,+4.20,-4.54,-4.54



Our DFT code, the lowest of the runs with spin–orbit coupling, polymorph S15. Fully relativistic potentials give this energy a zero of its own.
Magnetization: |M| = 0.0048 μB,  M = (+0.0036, +0.0029, +0.0013) μB
E sigma→0 (E₀):  -133407.174953 eV
--- Hubbard shell moments (per corrected site; Tr N in electrons; μ in μ_B) ---
  shell 0 (Mn): Tr N=5.2084  μ_S=(-0.4743, +0.2101, +4.7049)  μ_L=(-0.0004, +0.0008, +0.0050)  μ=(-0.4747, +0.2109, +4.7099)
  shell 1 (Mn): Tr N=5.1839  μ_S=(-0.4763, +0.2111, +4.7252)  μ_L=(-0.0004, -0.0001, +0.0016)  μ=(-0.4767, +0.2110, +4.7268)
  shell 2 (Mn): Tr N=5.2191  μ_S=(-0.4747, +0.2104, +4.7091)  μ_L=(-0.0004, +0.0012, +0.0055)  μ=(-0.4751, +0.2116, +4.7146)
  shell 3 (Mn): Tr N=5.2179  μ_S=(+0.4741, -0.2101, -4.7029)  μ_L=(+0.0003, -0.0004, -0.0075)  μ=(+0.4744, -0.2105, -4.7105)
  shell 4 (Mn): Tr N=5.2095  μ_S=(+0.4741, -0.2100, -4.7034)  μ_L=(+0.0004, -0.0008, -0.0049)  μ=(+0.4745, -0.2108, -4.7083)
  (the other shells' lines are left out)



Starting structure, polymorph S18, as r²SCAN+rVV10 relaxed it
atoms  volume (Å³ an atom)
36     18.935

Our DFT code, linear response in r²SCAN+U, polymorph S18, in a first state, with U in = Mn 4.0 eV, cell repeated 1×1×1
Crystal: 36 atoms, lattice volume = 681.671 Å³
Mn (atom 12 and its equivalents): n₀ = 5.2027, χ₀ = -0.0739 eV⁻¹, χ = -0.0568 eV⁻¹, U = 4.079 eV
Mn (atom 13 and its equivalents): n₀ = 5.2102, χ₀ = -0.0760 eV⁻¹, χ = -0.0583 eV⁻¹, U = 3.978 eV
Mn (atom 14 and its equivalents): n₀ = 5.2231, χ₀ = -0.1010 eV⁻¹, χ = -0.0679 eV⁻¹, U = 4.809 eV
Mn (atom 15 and its equivalents): n₀ = 5.1970, χ₀ = -0.0710 eV⁻¹, χ = -0.0554 eV⁻¹, U = 3.957 eV

Our DFT code, linear response in r²SCAN+U, polymorph S18, in the lowest state of the search below, with U in = Mn 4.21 eV, cell repeated 1×1×1
Crystal: 36 atoms, lattice volume = 681.671 Å³
Mn (atom 12 and its equivalents): n₀ = 5.1988, χ₀ = -0.0711 eV⁻¹, χ = -0.0553 eV⁻¹, U = 4.035 eV
Mn (atom 13 and its equivalents): n₀ = 5.2060, χ₀ = -0.0733 eV⁻¹, χ = -0.0568 eV⁻¹, U = 3.943 eV
Mn (atom 14 and its equivalents): n₀ = 5.2192, χ₀ = -0.0969 eV⁻¹, χ = -0.0662 eV⁻¹, U = 4.775 eV
Mn (atom 15 and its equivalents): n₀ = 5.1931, χ₀ = -0.0684 eV⁻¹, χ = -0.0540 eV⁻¹, U = 3.915 eV



Occupation-matrix control in r²SCAN+U, polymorph S18, Mn with 3 electrons: 12 of 12 starts converged, and the lowest 10 end within 1 meV an ion of each other
above lowest (eV an ion)  gap (eV)  moments (μB)
0.0000                    0.00      Mn |m| 3.95 to 4.07 Se |m| 0.00 to 0.13

Our DFT code, U-ramping in r²SCAN+U, polymorph S18 (some columns)
ramp step   1: up U = 0.0000 eV  F+E_penalty+E_count = -133477.19711136 eV  (n_scf = 28, accepted)
ramp step   2: up U = 0.2500 eV  F+E_penalty+E_count = -133476.73543333 eV  (n_scf = 13, accepted)
ramp step   3: up U = 0.5000 eV  F+E_penalty+E_count = -133476.28809058 eV  (n_scf = 13, accepted)
ramp step   4: up U = 1.0000 eV  F+E_penalty+E_count = -133475.43411944 eV  (n_scf = 14, accepted)
ramp step   5: up U = 1.5000 eV  F+E_penalty+E_count = -133474.63076442 eV  (n_scf = 14, accepted)
ramp step   6: up U = 2.2500 eV  F+E_penalty+E_count = -133473.51164738 eV  (n_scf = 14, accepted)
ramp step   7: up U = 3.0000 eV  F+E_penalty+E_count = -133472.48465109 eV  (n_scf = 13, accepted)
ramp step   8: up U = 3.7500 eV  F+E_penalty+E_count = -133471.53925561 eV  (n_scf = 13, accepted)
ramp step   9: up U = 4.2100 eV  F+E_penalty+E_count = -133470.99604605 eV  (n_scf = 12, accepted)

The routes to the ground state at that U, polymorph S18. Each is named for its start, which the run is free to leave. The fillings tried have the nominal charge's count of electrons, or one within an electron of it. Where none of them beat the state that the search began with, an element's lowest filling is that state's
route                          E (eV)         gap (eV)  moments (μB)
lowest of all                  -133470.99415  0.0       Mn +4.07,+4.04,+3.95,+4.07,+4.07,+3.95,+4.04,+4.07 Se |m| 0.00 to 0.13
each element's lowest filling  -133470.99412  0.0       Mn +4.07,+4.04,+3.95,+4.07,+4.07,+3.95,+4.04,+4.07 Se |m| 0.00 to 0.13
Our code's search              -133470.99414  0.0       Mn +4.07,+4.04,+3.95,+4.07,+4.07,+3.95,+4.04,+4.07 Se |m| 0.00 to 0.13
U-ramping                      -133470.99414  0.0       Mn +4.07,+4.04,+3.95,+4.07,+4.07,+3.95,+4.04,+4.07 Se |m| 0.00 to 0.13

The state that goes on, after relaxation of the cell and atoms in r²SCAN+U+D4, polymorph S18
state      atoms  volume (Å³ an atom)  space group  E (eV)         gap (eV)  moments (μB)
filling 1  36     19.77                P-1          -133475.70707  0.0       Mn +4.17,+4.11,+4.08,+4.17,+4.17,+4.08,+4.11,+4.17 Se |m| 0.00 to 0.17

The primitive cell to which the supercells and wavevectors below refer, and its spins, polymorph S18
a =   6.9774   0.0175  -0.0037  (Å; length 6.977)
b =   2.6258   9.7461  -0.0579  (Å; length 10.094)
c =   0.7239   2.3171  10.4594  (Å; length 10.737)
element  fractional position   moment (μB)
Mn       0.6156 0.7912 0.0153  +4.17
Mn       0.0349 0.6359 0.3154  +4.11
Mn       0.9534 0.3061 0.2189  +4.08
Mn       0.3828 0.2096 0.4845  +4.17
Mn       0.6178 0.7909 0.5149  +4.17
Mn       0.0468 0.6948 0.7805  +4.08
Mn       0.9651 0.3651 0.6841  +4.11
Mn       0.3846 0.2095 0.9842  +4.17

Collinear spin orders in r²SCAN+U, polymorph S18: the lowest 14 of 35, each against parallel spins in its own supercell (rows of the matrix on the primitive cell)
supercell    spins             above parallel (meV a primitive cell)  gap (eV)
100/020/001  ddddddduuddddddd  45.022                                 0.00
100/010/001  udduuddu          54.323                                 0.00
100/020/001  dddddddduuuuuuuu  56.597                                 0.00
100/010/001  uuudduuu          60.182                                 0.00
200/010/001  dudududuuduuudud  74.720                                 0.00
100/010/001  uddddddu          93.527                                 0.00
100/010/001  uuuduudd          94.443                                 0.00
200/010/001  dduudduuuudduudd  100.079                                0.00
100/010/001  uuuuduud          105.285                                0.00
100/010/001  uuuddudu          108.825                                0.00
100/010/001  uddduduu          121.184                                0.00
101/010/002  dudududuudududud  122.620                                0.00
100/010/001  uduuuudu          133.148                                0.00
101/011/002  udududuududududd  135.814                                0.00

The order that is called the lowest from here on, polymorph S18
uuuuuuuu in 100/010/001

Heisenberg fit, E = −Σ J s·s′ over pairs of unit spins within 7.0 Å, polymorph S18: 35 orders, rms energy 232.806 meV, rms miss of an order that is left out 103.949 meV
pair   distance (Å)  pairs a cell  J (meV)         error (meV)
Mn–Mn  3.71–3.71     2             1.933           8.586
Mn–Mn  3.86–3.88     4             0.007           6.124
Mn–Mn  4.05–4.06     4             9.461           5.768
Mn–Mn  4.25–4.25     2             -1.103          8.487
Mn–Mn  4.37–4.40     3             13.206          7.086
Mn–Mn  4.92–4.92     4             -0.634          5.515
Mn–Mn  5.17–5.25     4             12.984          4.587
Mn–Mn  5.35–5.44     8             5.228           2.676
Mn–Mn  5.55–5.64     3             not determined
Mn–Mn  6.10–6.10     2             not determined
Mn–Mn  6.27–6.37     5             not determined
Mn–Mn  6.38–6.38     3             not determined
Mn–Mn  6.49–6.57     6             not determined
Mn–Mn  6.65–6.65     2             not determined
Mn–Mn  6.79–6.88     5             not determined
Mn–Mn  6.89–6.98     11            not determined

Our DFT code, HSE06, polymorph S18, the lowest order, run in supercell 100/020/001
Crystal: 72 atoms, lattice volume = 1423.432 Å³
Magnetization: 76.0000 μB (510.0000 up, 434.0000 down)
Absolute magnetization: 80.8016 μB (∫|ρ↑−ρ↓|, with the PAW one-centre terms)
E sigma→0 (E₀):  -266550.081937 eV

Our DFT code, HSE06, polymorph S18, a rival (ddddddduuddddddd in 100/020/001), run in supercell 100/020/001
Crystal: 72 atoms, lattice volume = 1423.432 Å³
Magnetization: -57.0000 μB (443.5000 up, 500.5000 down)
Absolute magnetization: 80.1904 μB (∫|ρ↑−ρ↓|, with the PAW one-centre terms)
E sigma→0 (E₀):  -266550.047176 eV

That rival above the lowest order, polymorph S18. It is the closest among the orders that fit one supercell with the lowest, kept their moments before the hybrid and differ from it in the fitted pairs' alignments. The hybrid's difference is rounded to a hundredth of a meV
functional  meV a primitive cell
r²SCAN+U    45.022
HSE06       17.380
a hybrid run here has next to no gap, so its net moment needn't follow its count of spins, and the difference can include a change of band filling

No Monte Carlo for polymorph S18, as the fit doesn't determine the couplings: it misses an order that is left out by over two fifths of the rms energy
range of the orders' energies, a spin, over k_B (K): 618

The lowest order after its own relaxation in r²SCAN+U+D4, polymorph S18
state         atoms  volume (Å³ an atom)  space group  E (eV)         gap (eV)  moments (μB)
lowest order  36     19.77                P-1          -133475.70707  0.0       Mn +4.17,+4.11,+4.08,+4.17,+4.17,+4.08,+4.11,+4.17 Se |m| 0.00 to 0.17



Our DFT code, the lowest of the runs with spin–orbit coupling, polymorph S18. Fully relativistic potentials give this energy a zero of its own.
Magnetization: |M| = 38.4779 μB,  M = (+27.2985, -19.9461, -18.3711) μB
E sigma→0 (E₀):  -133406.748074 eV
--- Hubbard shell moments (per corrected site; Tr N in electrons; μ in μ_B) ---
  shell 0 (Mn): Tr N=5.1812  μ_S=(+3.3712, -2.4661, -2.2713)  μ_L=(+0.0033, -0.0016, -0.0016)  μ=(+3.3745, -2.4677, -2.2730)
  shell 1 (Mn): Tr N=5.1898  μ_S=(+3.3554, -2.4544, -2.2602)  μ_L=(+0.0020, -0.0018, -0.0028)  μ=(+3.3574, -2.4562, -2.2630)
  shell 2 (Mn): Tr N=5.1975  μ_S=(+3.3286, -2.4353, -2.2424)  μ_L=(+0.0030, -0.0026, -0.0017)  μ=(+3.3316, -2.4379, -2.2441)
  shell 3 (Mn): Tr N=5.1772  μ_S=(+3.3743, -2.4682, -2.2735)  μ_L=(+0.0031, -0.0014, -0.0021)  μ=(+3.3774, -2.4697, -2.2755)
  shell 4 (Mn): Tr N=5.1773  μ_S=(+3.3743, -2.4682, -2.2734)  μ_L=(+0.0031, -0.0014, -0.0021)  μ=(+3.3774, -2.4696, -2.2755)
  (the other shells' lines are left out)


The lowest order's own cell after that relaxation, and its moments over 0.3 μB, polymorph S18
a =   6.9605   0.0969   0.0083  (Å; length 6.961)
b =   2.7308   9.5604   0.2605  (Å; length 9.946)
c =   0.7657   2.6100  10.2542  (Å; length 10.609)
element  fractional position   moment (μB)
Mn       0.5801 0.8030 0.9974  +4.00
Mn       0.0306 0.6402 0.3102  +4.00
Mn       0.9588 0.3144 0.2260  +3.92
Mn       0.4227 0.1970 0.5036  +3.99
Mn       0.5775 0.8037 0.4959  +3.99
Mn       0.0414 0.6863 0.7734  +3.92
Mn       0.9696 0.3605 0.6893  +4.00
Mn       0.4201 0.1977 0.0021  +4.00

Starting structure, polymorph S27, as r²SCAN+rVV10 relaxed it
atoms  volume (Å³ an atom)
18     19.423

Our DFT code, linear response in r²SCAN+U, polymorph S27, in a first state, with U in = Mn 4.0 eV, cell repeated 2×2×1
Crystal: 72 atoms, lattice volume = 1398.458 Å³
Mn (atom 6 and its equivalents): n₀ = 5.2044, χ₀ = -0.0599 eV⁻¹, χ = -0.0503 eV⁻¹, U = 3.194 eV
Mn (atom 7 and its equivalents): n₀ = 5.2083, χ₀ = -0.0618 eV⁻¹, χ = -0.0515 eV⁻¹, U = 3.216 eV

Our DFT code, linear response in r²SCAN+U, polymorph S27, in the lowest state of the search below, with U in = Mn 3.21 eV, cell repeated 2×2×1
Crystal: 72 atoms, lattice volume = 1398.458 Å³
Mn (atom 6 and its equivalents): n₀ = 5.2207, χ₀ = -0.0679 eV⁻¹, χ = -0.0554 eV⁻¹, U = 3.312 eV
Mn (atom 7 and its equivalents): n₀ = 5.2251, χ₀ = -0.0700 eV⁻¹, χ = -0.0568 eV⁻¹, U = 3.334 eV

U by element, polymorph S27. The U used comes from the state before the last search, as the mean over that element's sites, and the last column is how far it moves when recalculated in that search's lowest state
element  U used (eV)  from             change (eV)
Mn       3.21         linear response  0.11

Occupation-matrix control in r²SCAN+U, polymorph S27, Mn with 3 electrons: 12 of 12 starts converged, and the lowest 12 end within 1 meV an ion of each other
above lowest (eV an ion)  gap (eV)  moments (μB)
0.0000                    0.73      Mn |m| 4.28 to 4.31

Our DFT code, U-ramping in r²SCAN+U, polymorph S27 (some columns)
ramp step   1: up U = 0.0000 eV  F+E_penalty+E_count = -66738.07178205 eV  (n_scf = 32, accepted)
ramp step   2: up U = 0.2500 eV  F+E_penalty+E_count = -66737.89587675 eV  (n_scf = 12, accepted)
ramp step   3: up U = 0.5000 eV  F+E_penalty+E_count = -66737.72466117 eV  (n_scf = 12, accepted)
ramp step   4: up U = 1.0000 eV  F+E_penalty+E_count = -66737.39561051 eV  (n_scf = 12, accepted)
ramp step   5: up U = 1.5000 eV  F+E_penalty+E_count = -66737.08336568 eV  (n_scf = 12, accepted)
ramp step   6: up U = 2.2500 eV  F+E_penalty+E_count = -66736.64410781 eV  (n_scf = 13, accepted)
ramp step   7: up U = 3.0000 eV  F+E_penalty+E_count = -66736.23690233 eV  (n_scf = 13, accepted)
ramp step   8: up U = 3.2100 eV  F+E_penalty+E_count = -66736.12823131 eV  (n_scf = 11, accepted)

The routes to the ground state at that U, polymorph S27. Each is named for its start, which the run is free to leave. The fillings tried have the nominal charge's count of electrons, or one within an electron of it. Where none of them beat the state that the search began with, an element's lowest filling is that state's
route                          E (eV)        gap (eV)  moments (μB)
lowest of all                  -66736.18934  0.993     Mn -4.27,-4.30,+4.30,+4.27
each element's lowest filling  -66736.12823  0.727     Mn +4.28,+4.31,+4.31,+4.28
Our code's search              -66736.18934  0.993     Mn -4.27,-4.30,+4.30,+4.27
U-ramping                      -66736.12823  0.727     Mn +4.28,+4.31,+4.31,+4.28

The state that goes on, after relaxation of the cell and atoms in r²SCAN+U+D4, polymorph S27
state      atoms  volume (Å³ an atom)  space group  E (eV)        gap (eV)  moments (μB)
filling 1  18     19.937               P2_1         -66738.30101  0.781     Mn +4.33,+4.36,+4.35,+4.33

The primitive cell to which the supercells and wavevectors below refer, and its spins, polymorph S27
a =   0.0001  -5.2937   0.0019  (Å; length 5.294)
b =  -5.3184   0.0002  -0.0167  (Å; length 5.318)
c =   1.7353   0.0046 -12.7410  (Å; length 12.859)
element  fractional position   moment (μB)
Mn       0.4686 0.2049 0.8563  +4.33
Mn       0.9668 0.7007 0.8535  +4.36
Mn       0.4667 0.2978 0.1467  +4.35
Mn       0.9693 0.7942 0.1440  +4.33

Collinear spin orders in r²SCAN+U, polymorph S27: the lowest 14 of 48, each against parallel spins in its own supercell (rows of the matrix on the primitive cell)
supercell    spins         above parallel (meV a primitive cell)  gap (eV)
102/012/003  uuududdddudu  -52.167                                1.03
101/012/003  uuuudduudddd  -52.158                                1.03
101/011/003  uuduududdudd  -52.089                                1.03
102/011/003  uuuudduudddd  -52.081                                1.03
120/030/001  uuddudduduud  -52.069                                1.03
110/030/001  uudduudddduu  -52.062                                1.03
100/010/001  uudd          -49.110                                0.72
100/010/002  uuuudddd      -48.862                                0.72
100/020/001  uudddduu      -47.804                                1.14
100/011/002  uuuudddd      -47.697                                1.13
100/020/001  udduduud      -47.686                                1.14
100/011/002  ududdudu      -47.566                                1.13
101/010/003  uuuudduddudd  -46.958                                0.95
200/010/001  udduduud      -45.922                                1.10

The order that is called the lowest from here on, polymorph S27
uuuudduudddd in 101/012/003
It lies 0.009 meV a primitive cell above uuududdddudu in 102/012/003, and is taken because a near-tie goes to the earlier supercell in a fixed list, and to parallel spins.

Heisenberg fit, E = −Σ J s·s′ over pairs of unit spins within 9.75 Å, polymorph S27: 48 orders, rms energy 40.030 meV, rms miss of an order that is left out 2.236 meV
pair   distance (Å)  pairs a cell  J (meV)         error (meV)
Mn–Mn  3.70–3.70     2             -1.965          0.146
Mn–Mn  3.73–3.75     4             0.302           0.109
Mn–Mn  3.75–3.77     4             0.413           0.121
Mn–Mn  5.24–5.25     4             -2.659          0.113
Mn–Mn  5.28–5.30     7             -1.444          0.061
Mn–Mn  5.31–5.32     5             -1.451          0.063
Mn–Mn  6.45–6.47     3             -0.221          0.107
Mn–Mn  6.47–6.48     5             -0.163          0.074
Mn–Mn  7.50–7.50     8             -0.621          0.037
Mn–Mn  8.36–8.37     10            -0.074          0.053
Mn–Mn  8.38–8.40     10            -0.120          0.075
Mn–Mn  8.41–8.43     4             not determined
Mn–Mn  9.14–9.15     4             not determined
Mn–Mn  9.16–9.18     6             not determined
Mn–Mn  9.18–9.18     4             not determined
Mn–Mn  9.20–9.22     4             not determined
Mn–Mn  9.44–9.44     2             not determined
Mn–Mn  9.51–9.51     2             not determined
Mn–Mn  9.74–9.74     2             not determined

Our DFT code, HSE06, polymorph S27, the lowest order, run in supercell 101/012/003
Crystal: 54 atoms, lattice volume = 1076.589 Å³
Magnetization: 0.0000 μB (354.0000 up, 354.0000 down)
Absolute magnetization: 57.9772 μB (∫|ρ↑−ρ↓|, with the PAW one-centre terms)
E sigma→0 (E₀):  -199912.893053 eV

Our DFT code, HSE06, polymorph S27, a rival (uudd in 100/010/001), run in supercell 101/012/003
Crystal: 54 atoms, lattice volume = 1076.589 Å³
Magnetization: 0.0000 μB (354.0000 up, 354.0000 down)
Absolute magnetization: 58.7491 μB (∫|ρ↑−ρ↓|, with the PAW one-centre terms)
E sigma→0 (E₀):  -199912.719115 eV

That rival above the lowest order, polymorph S27. It is the closest among the orders that fit one supercell with the lowest, kept their moments before the hybrid and differ from it in the fitted pairs' alignments. The hybrid's difference is rounded to a hundredth of a meV
functional  meV a primitive cell
r²SCAN+U    3.048
HSE06       57.980
other orders that lie below that rival in r²SCAN+U and weren't run in HSE06: 5, the nearest within 0.009 meV of the lowest

Classical Monte Carlo on the fitted couplings, without anisotropy, polymorph S27. Those that aren't determined keep the damped fit's own values. The order parameter m is the root of the spins' share in their strongest wavevector, and the other columns are the largest cell's. χ is from the net moment's mean square with nothing subtracted, so in a cell with a net moment it grows with the cell
T (K)  m, 288 spins  m, 1280 spins  m, 4032 spins  C (k_B a spin)  χ (μB/T a spin)  net moment / saturation  wavevector
2.35   0.690         0.876          0.795          1.17            0.0375           0.002                    0.25 0.714 0
3.12   0.674         0.772          0.722          0.96            0.0362           0.002                    0.25 0.714 0
4.14   0.625         0.700          0.656          1.17            0.0337           0.003                    0.25 0.714 0
5.11   0.535         0.641          0.614          1.20            0.0358           0.003                    0.25 0.714 0
6.79   0.384         0.519          0.517          1.11            0.037            0.004                    0.25 0.714 0
9.01   0.334         0.222          0.137          1.10            0.0414           0.004                    0.25 0.286 0.833
11.1   0.297         0.170          0.104          1.12            0.0427           0.005                    0.25 0.286 0
14.8   0.268         0.142          0.087          0.80            0.0409           0.005                    0.25 0.286 0
